# A search for the whole electrode reaction for F1-1: Cs2KZn6H12Au3N6O30

Its self-consistent runs, the preliminary ones and those for corrections included. Energies and band edges depend on the cutoff and k-points, and different programs and functionals share no zero
| Program | Functional | Cutoff (eV) | Cell | Å³/atom | k-points | Energy (eV) | Pressure (GPa) | Largest force (eV/Å) |
| --- | --- | --- | --- | --- | --- | --- | --- | --- |
| VASP | r2scan+rvv10 (spin) | 500 | H24O12 | 7.553 | 6 | −189.25167 |  | 0.1471 |
| VASP | r2scan+rvv10 | 600 | H24O12 | 7.623 | 6 | −189.36414 | 0.038 | 0.0126 |
| VASP | r2scan+rvv10 | 600 | H24O12 | 7.623 | 16 | −189.36338 | −0.244 | 0.0133 |
| VASP | r2scan+rvv10 (spin) | 500 | Zn2O2 | 11.788 | 21 | −35.15906 |  | 0.0176 |
| VASP | r2scan+rvv10 | 600 | Zn2O2 | 11.757 | 10 | −35.15202 | −0.087 | 0.0009 |
| VASP | r2scan+rvv10 | 600 | Zn2O2 | 11.757 | 48 | −35.15797 | −0.015 | 0.0007 |
| VASP | r2scan+rvv10 (spin) | 500 | O8Au4Zn2 | 12.346 | 12 | −269.65125 |  | 0.1045 |
| VASP | r2scan+rvv10 | 600 | O8Au4Zn2 | 12.248 | 10 | −269.66143 | 0.088 | 0.0104 |
| VASP | r2scan+rvv10 | 600 | O8Au4Zn2 | 12.248 | 37 | −269.66570 | 0.075 | 0.0127 |
| VASP | r2scan+rvv10 (spin) | 500 | Cs9N9O27 | 18.638 | 3 | −523.02321 |  | 0.3138 |
| VASP | r2scan+rvv10 | 600 | Cs9N9O27 | 16.841 | 3 | −523.76106 | 0.010 | 0.0270 |
| VASP | r2scan+rvv10 | 600 | Cs9N9O27 | 16.841 | 11 | −523.76140 | −0.081 | 0.0273 |
| VASP | r2scan+rvv10 (spin) | 500 | K4N4O12 | 14.138 | 10 | −159.83811 |  | 0.2608 |
| VASP | r2scan+rvv10 | 600 | K4N4O12 | 13.403 | 8 | −159.97883 | −0.098 | 0.0385 |
| VASP | r2scan+rvv10 | 600 | K4N4O12 | 13.403 | 20 | −159.97926 | −0.204 | 0.0397 |
| VASP | r2scan+rvv10 (spin) | 500 | Zn2H8N4O16 | 10.108 | 10 | −196.98201 |  | 0.2108 |
| VASP | r2scan+rvv10 | 600 | Zn2H8N4O16 | 9.259 | 6 | −197.30168 | 0.050 | 0.0149 |
| VASP | r2scan+rvv10 | 600 | Zn2H8N4O16 | 9.259 | 25 | −197.30145 | −0.227 | 0.0173 |
| VASP | r2scan+rvv10 (spin) | 500 | Li3Au1 | 15.498 | 8 | −63.04954 |  | 0.0000 |
| VASP | r2scan+rvv10 | 600 | Li3Au1 | 15.122 | 10 | −63.08870 | 0.014 | 0.0000 |
| VASP | r2scan+rvv10 | 600 | Li3Au1 | 15.122 | 72 | −63.06380 | −0.080 | 0.0000 |
| VASP | r2scan+rvv10 (spin) | 500 | Cs2K1 | 99.659 | 6 | −60.62951 |  | 0.0261 |
| VASP | r2scan+rvv10 (spin) | 600 | Cs2K1 | 102.734 | 8 | −60.64523 | 0.001 | 0.0093 |
| VASP | r2scan+rvv10 (spin) | 600 | Cs2K1 | 102.512 | 8 | −60.64524 | 0.001 | 0.0001 |
| VASP | r2scan+rvv10 | 600 | Cs2K1 | 102.512 | 46 | −60.63221 | 0.009 | 0.0130 |
| VASP | r2scan+rvv10 (spin) | 500 | Li1H1 | 8.104 | 20 | −8.42751 |  | 0.0000 |
| VASP | r2scan+rvv10 | 600 | Li1H1 | 8.014 | 16 | −8.43561 | 0.008 | 0.0000 |
| VASP | r2scan+rvv10 | 600 | Li1H1 | 8.014 | 56 | −8.43626 | −0.307 | 0.0000 |
| VASP | r2scan+rvv10 (spin) | 500 | Li2O1 | 7.961 | 16 | −19.90133 |  | 0.0000 |
| VASP | r2scan+rvv10 | 600 | Li2O1 | 7.968 | 10 | −19.90801 | 0.002 | 0.0000 |
| VASP | r2scan+rvv10 | 600 | Li2O1 | 7.968 | 35 | −19.90823 | 0.003 | 0.0000 |
| VASP | r2scan+rvv10 (spin) | 500 | Li2Zn2 | 14.240 | 10 | −25.86136 |  | 0.0000 |
| VASP | r2scan+rvv10 | 600 | Li2Zn2 | 14.127 | 10 | −25.86707 | −0.041 | 0.0000 |
| VASP | r2scan+rvv10 (spin) | 500 | Li2Zn2 | 14.127 | 22 | −25.86775 |  | 0.0000 |
| VASP | r2scan+rvv10 | 500 | Li2Zn2 | 14.127 | 22 | −25.86775 |  | 0.0000 |
| VASP | r2scan+rvv10 | 600 | Li2Zn2 | 14.127 | 73 | −25.89588 | −0.266 | 0.0000 |
| VASP | r2scan+rvv10 (spin) | 500 | Li8H2N2 | 9.508 | 14 | −62.87292 |  | 0.0283 |
| VASP | r2scan+rvv10 | 600 | Li8H2N2 | 9.532 | 8 | −62.91606 | −0.024 | 0.0086 |
| VASP | r2scan+rvv10 | 600 | Li8H2N2 | 9.532 | 36 | −62.91831 | −0.034 | 0.0080 |
| VASP | r2scan+rvv10 (spin) | 500 | Cs1 | 122.477 | 7 | −26.31338 |  | 0.0000 |
| VASP | r2scan+rvv10 | 600 | Cs1 | 118.096 | 16 | −26.23543 | −0.000 | 0.0000 |
| VASP | r2scan+rvv10 | 600 | Cs1 | 118.096 | 47 | −26.24670 | −0.007 | 0.0000 |
| VASP | r2scan+rvv10 (spin) | 500 | K1 | 78.046 | 8 | −8.09404 |  | 0.0000 |
| VASP | r2scan+rvv10 (spin) | 600 | K1 | 74.978 | 16 | −8.14688 | 0.006 | 0.0000 |
| VASP | r2scan+rvv10 (spin) | 600 | K1 | 75.105 | 16 | −8.14689 | 0.002 | 0.0000 |
| VASP | r2scan+rvv10 | 600 | K1 | 74.978 | 56 | −8.15328 | −0.002 | 0.0000 |
| VASP | r2scan+rvv10 (spin) | 500 | Cs5K1 | 107.803 | 6 | −139.37329 |  | 0.0301 |
| VASP | r2scan+rvv10 (spin) | 600 | Cs5K1 | 109.877 | 6 | −139.50800 | −0.002 | 0.0019 |
| VASP | r2scan+rvv10 (spin) | 600 | Cs5K1 | 108.379 | 6 | −139.42247 | −0.001 | 0.0016 |
| VASP | r2scan+rvv10 (spin) | 600 | Cs5K1 | 109.034 | 6 | −139.40794 | 0.002 | 0.0064 |
| VASP | r2scan+rvv10 | 500 | Cs5K1 | 109.034 | 12 | −139.32484 |  | 0.0139 |
| VASP | r2scan+rvv10 (spin) | 500 | Cs5K1 | 109.034 | 12 | −139.48834 |  | 0.0066 |
| VASP | r2scan+rvv10 (spin) | 600 | Cs5K1 | 109.034 | 21 | −139.45760 | −0.006 | 0.0047 |
| VASP | r2scan+rvv10 (spin) | 500 | Zn1Au1Li2 | 14.715 | 10 | −67.66255 |  | 0.0000 |
| VASP | r2scan+rvv10 | 600 | Zn1Au1Li2 | 14.367 | 10 | −67.68089 | 0.030 | 0.0000 |
| VASP | r2scan+rvv10 (spin) | 500 | Zn1Au1Li2 | 14.367 | 22 | −67.70919 |  | 0.0000 |
| VASP | r2scan+rvv10 | 500 | Zn1Au1Li2 | 14.367 | 22 | −67.70919 |  | 0.0000 |
| VASP | r2scan+rvv10 | 600 | Zn1Au1Li2 | 14.367 | 72 | −67.72073 | 0.326 | 0.0000 |
